# The linear electro-optic effect: Lu3B8Sb5O24, polymorph S11

The nominal charges in Lu3B8Sb5O24 are Lu +3, B +3, Sb +3 and O -2.

The modes are from r²SCAN+rVV10, and the response to a field from r²SCAN, in our DFT code.

A field changes the inverse of ε∞ by r times the field, which is the linear electro-optic effect. In a field too fast for the crystal to change its shape, r has two parts. The electrons' is −4d/n⁴ along a principal axis, from the second-harmonic tensor d that was calculated with the piezoelectricity. In pm/V, with the light's pairs xx, yy, zz, yz, xz and xy as rows and the field along x, y and z as columns, it is:

```
 0.386   0.045  -0.063
 0.040  -0.088   0.035
 0.050  -0.280  -0.150
 0.063   0.034  -0.288
-0.057   0.061   0.040
 0.055   0.035   0.060
```

The ions' part comes from modes that both carry a dipole p and have a Raman tensor R. A field E moves the mode by p·E/ω², which changes ε∞ by 4πR/V times that. The dipoles and tensors are those calculated for the infrared and Raman spectra. Each mode gives the following to r₁₁, the largest entry of the whole, and to its own largest entry, in pm/V:

| cm⁻¹ | Symmetry | Size of p (e/√amu) | Size of R (Å²/√amu) | To r₁₁ | Its largest |
| --- | --- | --- | --- | --- | --- |
| 47.5 | A | 0.0827 | 0.214 | -0.0755 | 0.2038 |
| 63.4 | A | 0.2604 | 0.487 | 0.0023 | 0.7444 |
| 68.5 | A | 0.0746 | 0.308 | 0.0413 | 0.0835 |
| 75.7 | A | 0.2430 | 0.471 | 0.7366 | 0.7366 |
| 81.0 | A | 0.0322 | 0.544 | 0.1184 | 0.1184 |
| 85.3 | A | 0.0919 | 0.348 | -0.0209 | 0.1339 |
| 88.8 | A | 0.1048 | 0.173 | -0.0327 | 0.0475 |
| 95.9 | A | 0.0610 | 0.402 | -0.0007 | 0.1205 |
| 102.0 | A | 0.0706 | 0.433 | 0.0470 | 0.1092 |
| 106.6 | A | 0.1200 | 0.352 | 0.1040 | 0.1051 |
| 109.0 | A | 0.1818 | 0.481 | 0.0075 | 0.2562 |
| 112.8 | A | 0.2158 | 0.665 | 0.1787 | 0.1887 |
| 116.7 | A | 0.2433 | 0.831 | 0.2185 | 0.3842 |
| 119.6 | A | 0.2162 | 0.666 | -0.0131 | 0.2596 |
| 126.8 | A | 0.1680 | 1.049 | 0.0350 | 0.4102 |
| 129.9 | A | 0.2977 | 1.124 | -0.0566 | 0.5175 |
| 131.3 | A | 0.2266 | 0.433 | -0.1196 | 0.1364 |
| 136.1 | A | 0.1142 | 0.647 | -0.0533 | 0.0788 |
| 145.4 | A | 0.1843 | 0.436 | 0.0173 | 0.0687 |
| 151.4 | A | 0.3449 | 0.764 | -0.0369 | 0.2356 |
| 155.2 | A | 0.3699 | 0.587 | -0.0482 | 0.2892 |
| 160.9 | A | 0.4988 | 0.655 | 0.1500 | 0.3811 |
| 164.9 | A | 0.5008 | 0.362 | 0.0767 | 0.1319 |
| 165.6 | A | 0.4165 | 0.542 | -0.0026 | 0.1563 |
| 170.5 | A | 0.4195 | 0.617 | 0.0857 | 0.2061 |
| 176.2 | A | 0.4367 | 0.650 | 0.2150 | 0.2150 |
| 179.7 | A | 0.4960 | 0.786 | -0.0017 | 0.2556 |
| 182.8 | A | 0.1233 | 0.281 | 0.0057 | 0.0221 |
| 186.8 | A | 0.4807 | 0.604 | 0.1409 | 0.2364 |
| 190.1 | A | 0.6864 | 0.583 | 0.2386 | 0.2386 |
| 194.5 | A | 0.3074 | 0.583 | -0.0017 | 0.1259 |
| 198.8 | A | 0.6091 | 0.858 | 0.3221 | 0.3221 |
| 204.8 | A | 0.4563 | 1.365 | -0.0637 | 0.2695 |
| 206.5 | A | 0.2113 | 0.620 | 0.0488 | 0.0488 |
| 211.1 | A | 0.3032 | 0.654 | -0.1180 | 0.1180 |
| 213.2 | A | 0.1592 | 0.324 | 0.0015 | 0.0223 |
| 216.6 | A | 0.4280 | 0.843 | -0.1390 | 0.1390 |
| 225.6 | A | 0.2939 | 0.487 | 0.0161 | 0.0562 |
| 231.3 | A | 0.2221 | 1.123 | 0.1297 | 0.1297 |
| 232.6 | A | 0.6200 | 0.779 | -0.0404 | 0.1987 |
| 239.0 | A | 0.3453 | 1.094 | -0.2255 | 0.2255 |
| 243.2 | A | 0.3086 | 0.602 | -0.0480 | 0.0606 |
| 247.7 | A | 0.2230 | 1.041 | 0.0146 | 0.1300 |
| 253.3 | A | 1.1189 | 1.657 | -0.2369 | 0.4889 |
| 257.0 | A | 0.4253 | 1.040 | 0.0422 | 0.2126 |
| 259.4 | A | 0.4829 | 0.657 | 0.0121 | 0.1870 |
| 268.7 | A | 0.1831 | 0.604 | 0.0138 | 0.0314 |
| 273.0 | A | 0.4876 | 1.100 | 0.1314 | 0.1538 |
| 279.0 | A | 0.1288 | 0.729 | 0.0050 | 0.0232 |
| 284.1 | A | 0.3549 | 1.753 | 0.0639 | 0.2318 |
| 289.6 | A | 0.4809 | 1.414 | 0.2198 | 0.2198 |
| 302.3 | A | 0.6704 | 0.949 | 0.0123 | 0.1460 |
| 305.6 | A | 0.1941 | 1.123 | 0.0303 | 0.0890 |
| 315.6 | A | 0.3185 | 0.568 | 0.0023 | 0.0494 |
| 335.6 | A | 0.7389 | 1.588 | -0.0486 | 0.3557 |
| 335.9 | A | 0.5169 | 0.567 | 0.0122 | 0.0786 |
| 338.3 | A | 0.2131 | 1.919 | -0.0009 | 0.1202 |
| 344.0 | A | 0.3876 | 1.121 | 0.1398 | 0.1398 |
| 360.1 | A | 0.2259 | 1.289 | -0.0221 | 0.0732 |
| 362.8 | A | 0.4127 | 1.387 | 0.0126 | 0.1398 |
| 369.2 | A | 0.6074 | 1.304 | 0.1771 | 0.1771 |
| 390.4 | A | 0.8235 | 1.388 | 0.0086 | 0.2459 |
| 401.8 | A | 0.3687 | 2.253 | 0.0344 | 0.0909 |
| 406.0 | A | 0.6240 | 1.556 | -0.0058 | 0.1705 |
| 431.0 | A | 0.3410 | 2.297 | -0.0019 | 0.1586 |
| 445.4 | A | 0.5272 | 1.356 | 0.0097 | 0.0978 |
| 451.1 | A | 0.2062 | 3.878 | 0.0416 | 0.1159 |
| 466.0 | A | 0.4890 | 2.811 | 0.1215 | 0.1498 |
| 497.4 | A | 0.7588 | 1.035 | 0.0967 | 0.0967 |
| 546.7 | A | 0.2124 | 1.479 | 0.0195 | 0.0254 |
| 561.4 | A | 0.0779 | 1.164 | 0.0014 | 0.0070 |
| 563.7 | A | 0.1729 | 0.270 | 0.0003 | 0.0030 |
| 568.2 | A | 0.1684 | 1.072 | -0.0075 | 0.0136 |
| 580.7 | A | 0.1748 | 1.075 | 0.0049 | 0.0176 |
| 585.5 | A | 0.3705 | 0.688 | -0.0019 | 0.0206 |
| 586.4 | A | 0.1088 | 1.463 | -0.0095 | 0.0112 |
| 594.5 | A | 0.3180 | 1.386 | 0.0038 | 0.0411 |
| 648.8 | A | 0.5156 | 2.515 | -0.0050 | 0.0973 |
| 656.2 | A | 0.6320 | 2.452 | 0.0636 | 0.0766 |
| 660.0 | A | 0.3123 | 0.976 | 0.0021 | 0.0143 |
| 662.3 | A | 0.3292 | 1.353 | -0.0166 | 0.0194 |
| 669.6 | A | 0.5995 | 2.727 | 0.1063 | 0.1063 |
| 670.2 | A | 0.3841 | 1.122 | -0.0072 | 0.0324 |
| 679.6 | A | 0.4066 | 0.935 | 0.0203 | 0.0285 |
| 687.9 | A | 0.4810 | 0.817 | 0.0116 | 0.0294 |
| 695.2 | A | 0.5593 | 0.437 | 0.0051 | 0.0072 |
| 702.7 | A | 0.4648 | 0.773 | -0.0164 | 0.0238 |
| 706.1 | A | 0.3426 | 1.135 | -0.0089 | 0.0196 |
| 711.7 | A | 0.2730 | 1.358 | -0.0044 | 0.0179 |
| 714.5 | A | 0.1519 | 0.595 | 0.0007 | 0.0046 |
| 723.6 | A | 0.5422 | 2.491 | -0.0483 | 0.0705 |
| 725.3 | A | 0.4575 | 1.297 | -0.0043 | 0.0365 |
| 732.6 | A | 0.4836 | 1.181 | -0.0018 | 0.0329 |
| 925.4 | A | 0.2997 | 0.785 | 0.0033 | 0.0080 |
| 930.2 | A | 0.1037 | 0.573 | 0.0012 | 0.0021 |
| 933.7 | A | 0.1289 | 0.843 | 0.0036 | 0.0036 |
| 936.9 | A | 0.3189 | 1.014 | 0.0040 | 0.0104 |
| 937.9 | A | 0.1557 | 0.974 | -0.0017 | 0.0030 |
| 943.2 | A | 0.2373 | 0.522 | 0.0025 | 0.0025 |
| 956.4 | A | 0.2346 | 1.265 | -0.0012 | 0.0074 |
| 973.4 | A | 0.3661 | 0.804 | -0.0025 | 0.0069 |
| 1125.2 | A | 1.7480 | 2.458 | 0.0098 | 0.1085 |
| 1154.4 | A | 1.3924 | 2.498 | -0.0228 | 0.0836 |
| 1162.4 | A | 1.7256 | 1.095 | -0.0116 | 0.0424 |
| 1174.3 | A | 1.3323 | 0.918 | 0.0132 | 0.0248 |
| 1191.6 | A | 1.6807 | 2.066 | -0.0069 | 0.0801 |
| 1201.8 | A | 0.6307 | 2.079 | -0.0183 | 0.0215 |
| 1223.2 | A | 0.1812 | 2.022 | -0.0083 | 0.0083 |
| 1243.3 | A | 0.9465 | 1.424 | -0.0181 | 0.0311 |
| 1316.0 | A | 2.0076 | 1.937 | 0.0068 | 0.0417 |
| 1323.8 | A | 1.1426 | 1.962 | 0.0097 | 0.0426 |
| 1333.9 | A | 1.1650 | 2.943 | -0.0044 | 0.0653 |
| 1354.1 | A | 1.0776 | 2.816 | -0.0182 | 0.0433 |
| 1366.2 | A | 1.4250 | 2.754 | 0.0511 | 0.0801 |
| 1379.1 | A | 0.2595 | 0.888 | 0.0024 | 0.0029 |
| 1394.3 | A | 0.2785 | 3.677 | -0.0003 | 0.0209 |
| 1429.3 | A | 0.7168 | 1.925 | -0.0036 | 0.0252 |

Together with the electrons' part, the tensor at zero strain is:

```
 3.208  -1.748   2.224
-0.103  -0.696   1.265
-0.519  -1.679  -1.857
-0.048   0.488  -1.566
 1.249   0.143   0.573
-1.003  -0.610   0.842
```

So r₁₁ is 0.386 from the electrons plus 2.823 from the ions, or 3.208 pm/V. The estimate for d gives an error under 0.001, an error of 0.155 Å² in each atom's Raman slopes 0.103, the tests of the frequencies 0.001 and the error of ε∞ 0.012, which is 0.104 in quadrature. A slow field also strains the crystal, which adds a part that isn't included. The light's frequency is taken as zero.

The error bars are numerical, and rounded up. They leave out the functional's own error, which is usually the larger, and all effects of temperature.
